# The study of a defect in HSE06 for S6: K2Tl2Ag2Sn9Au3Cl27

Its self-consistent runs, the preliminary ones and those for corrections included. Energies and band edges depend on the program, functional, cutoff and k-points. A gap that is reported also takes in k-points off these meshes. VASP's pressures are less well converged than its energies
| Program | Functional | Cutoff (eV) | Cell | Å³/atom | k-points | Energy (eV) | Band edges on its mesh (eV) | Pressure (GPa) | Largest force (eV/Å) |
| --- | --- | --- | --- | --- | --- | --- | --- | --- | --- |
| Our DFT code | r2scan+rvv10 | 500 | K2Tl2Ag2Au3Sn9Cl27 | 28.927 | 7 | −164297.02810 | 3.6815 6.0158 | −0.018 | 0.0423 |
| Our DFT code | r2scan+rvv10 | 500 | K2Tl2Ag2Au3Sn9Cl27 | 28.993 | 7 | −164297.03400 | 3.6487 5.9998 | −0.000 | 0.0006 |
| Our DFT code | r2scan+rvv10 | 500 | K2Tl2Ag2Au3Sn9Cl27 | 28.993 | 19 | −164297.03403 | 3.6331 5.9818 | −0.000 | 0.0007 |
| Our DFT code | r2scan (the frozen core as stored) | 500 | K2Tl2Ag2Au3Sn9Cl27 | 28.993 | 7 | −164353.17119 | 3.6580 6.0182 | 0.762 | 0.0481 |
| Our DFT code | r2scan (the frozen core as stored) | 500 | K2Tl2Ag2Au3Sn9Cl27 | 28.993 | 19 | −164353.17122 | 3.6426 6.0008 | 0.762 | 0.0480 |
| Our DFT code | r2scan (the frozen core as stored) | 500 | K2Tl2Ag2Au3Sn9Cl27 | 28.993 | 19 | −164353.17122 | 3.6426 6.0008 |  |  |
| Our DFT code | hse06 (the frozen core as stored) | 500 | K2Tl2Ag2Au3Sn9Cl27 | 28.993 | 3 | −164079.54930 | 3.3445 6.3383 |  |  |
| Our DFT code | r2scan (the frozen core as stored) | 500 | K2Tl2Ag2Au3Sn9Cl27 | 28.993 | 10 | −164353.17111 | 3.6595 6.0068 | 0.762 | 0.0480 |
| VASP | r2scan | 330 | K2Tl2Ag2Au3Sn9Cl27 | 28.993 | 10 | −747.83979 |  | 0.581 | 0.0668 |
| VASP | r2scan+rvv10 | 330 | K2Tl2Ag2Au3Sn9Cl27 | 28.993 | 10 | −735.46319 |  | −0.121 | 0.0380 |
| Our DFT code | r2scan | 500 | K2Tl2Ag2Au3Sn9Cl27 | 28.993 | 7 | −164353.23404 | 3.6626 6.0240 | 0.772 | 0.0457 |
| Our DFT code | r2scan | 500 | K2Tl2Ag2Au3Sn9Cl27 | 28.993 | 19 | −164353.23407 | 3.6472 6.0066 | 0.772 | 0.0457 |
| Our DFT code | r2scan | 500 | K2Tl2Ag2Au3Sn9Cl27 | 28.993 | 7 | −164353.23404 | 3.6626 6.0240 |  |  |
| Our DFT code | r2scan | 500 | K2Tl2Ag2Au3Sn9Cl27 | 28.993 | 10 | −164353.23397 | 3.6640 6.0126 |  |  |

Its other runs
| Program | Run | Functional | Cutoff or basis | Atoms | k-mesh | Charge | Energy (eV) | Levels round the gap (eV) |
| --- | --- | --- | --- | --- | --- | --- | --- | --- |
| VASP | supercell | pbesol | 300 eV | 90 | one point |  | −318.22045 | 0.850 0.917 2.953 2.958 |
| VASP | supercell | pbesol | 300 eV | 89 | one point | -1 | −312.42702 | 0.820 1.009 2.808 2.822 |
| VASP | supercell | pbesol | 300 eV | 89 | one point | -1 | −312.93915 | 0.785 0.853 2.853 2.899 |
| VASP | supercell | pbesol | 300 eV | 89 | one point | -1 | −312.94394 | 0.789 0.857 2.854 2.899 |
| VASP | supercell | pbesol | 300 eV | 89 | one point | -1 | −312.94000 | 0.786 0.853 2.853 2.900 |
| VASP | supercell | pbesol | 300 eV | 89 | one point | -1 | −312.52159 | 0.731 0.832 2.838 2.895 |
| VASP | supercell | pbesol | 300 eV | 89 | one point | +1 | −315.49908 | 0.750 0.843 2.199 2.591 |
| VASP | supercell | pbesol | 300 eV | 89 | one point | +1 | −315.49581 | 0.750 0.842 2.196 2.593 |
| VASP | supercell | pbesol | 300 eV | 89 | one point |  | −313.83351 | 0.786 0.863 2.866 2.924; 0.732 0.842 0.921 2.873 |
| VASP | supercell | pbesol | 300 eV | 89 | one point |  | −313.92676 | 0.827 0.954 2.872 2.938; 0.722 0.836 1.260 2.877 |
| VASP | supercell | r2scan+rvv10 | 330 eV | 90 | one point |  | −1470.97407 | 1.265 1.294 3.725 3.751 |
| VASP | supercell | r2scan+rvv10 | 330 eV | 89 | one point | -1 | −1418.62437 | 1.190 1.268 3.621 3.698 |
| VASP | supercell | r2scan+rvv10 | 330 eV | 89 | one point |  | −1420.10330 | 1.188 1.250 3.654 3.736; 1.110 1.218 1.907 3.656 |
